# A shear to the peak of the stress for S2: LiAgH2O2

Its self-consistent runs. A gap that is reported also takes in k-points off these meshes
| Program | Functional | Cutoff (eV) | Cell | Å³/atom | k-points | Energy (eV) | Band edges on its mesh (eV) | Pressure (GPa) | Largest force (eV/Å) |
| --- | --- | --- | --- | --- | --- | --- | --- | --- | --- |
| Our DFT code | r2scan+rvv10 | 500 | Li4Ag4O8H8 | 9.223 | 38 | −35909.15896 | 6.1959 8.1892 | −0.181 | 0.0018 |
| Our DFT code | r2scan+rvv10 | 500 | Li4Ag4O8H8 | 9.316 | 38 | −35909.14952 | 6.0555 8.0742 | −0.623 | 0.0011 |
| Our DFT code | r2scan+rvv10 | 500 | Li4Ag4O8H8 | 9.316 | 38 | −35909.15349 | 6.0841 8.0696 | −0.550 | 0.0009 |
| Our DFT code | r2scan+rvv10 | 500 | Li4Ag4O8H8 | 9.316 | 38 | −35909.14427 | 6.0472 8.0193 | −0.863 | 0.0011 |
| Our DFT code | r2scan+rvv10 | 500 | Li4Ag4O8H8 | 9.223 | 38 | −35909.15795 | 6.2007 8.1891 | −0.177 | 0.0016 |
| Our DFT code | r2scan+rvv10 | 500 | Li4Ag4O8H8 | 9.223 | 38 | −35909.15850 | 6.2015 8.1907 | −0.140 | 0.0006 |
| Our DFT code | r2scan+rvv10 | 500 | Li4Ag4O8H8 | 9.195 | 38 | −35909.15957 | 6.2442 8.2337 | 0.011 | 0.0008 |
| Our DFT code | r2scan+rvv10 | 500 | Li4Ag4O8H8 | 9.197 | 38 | −35909.15957 | 6.2411 8.2307 | −0.002 | 0.0002 |
| Our DFT code | r2scan+rvv10 | 500 | Li4Ag4O8H8 | 9.117 | 38 | −35909.12742 | 6.3832 8.3512 | 0.527 | 0.0010 |
| Our DFT code | r2scan+rvv10 | 500 | Li4Ag4O8H8 | 9.193 | 38 | −35909.13191 | 6.2483 8.2297 | −0.046 | 0.0015 |
| Our DFT code | r2scan+rvv10 | 500 | Li4Ag4O8H8 | 9.190 | 38 | −35909.13229 | 6.2598 8.2363 | 0.010 | 0.0006 |
| Our DFT code | r2scan+rvv10 | 500 | Li4Ag4O8H8 | 9.192 | 38 | −35909.13231 | 6.2580 8.2343 | 0.005 | 0.0016 |
| Our DFT code | r2scan+rvv10 | 500 | Li4Ag4O8H8 | 9.192 | 38 | −35909.13231 | 6.2566 8.2323 | −0.005 | 0.0020 |
| Our DFT code | r2scan+rvv10 | 500 | Li4Ag4O8H8 | 9.192 | 38 | −35909.13231 | 6.2570 8.2332 | −0.002 | 0.0010 |
| Our DFT code | r2scan+rvv10 | 500 | Li4Ag4O8H8 | 9.185 | 38 | −35909.04488 | 6.2693 8.2253 | −0.062 | 0.0014 |
| Our DFT code | r2scan+rvv10 | 500 | Li4Ag4O8H8 | 9.177 | 38 | −35909.04494 | 6.2860 8.2372 | 0.007 | 0.0022 |
| Our DFT code | r2scan+rvv10 | 500 | Li4Ag4O8H8 | 9.179 | 38 | −35909.04498 | 6.2842 8.2355 | 0.004 | 0.0009 |
| Our DFT code | r2scan+rvv10 | 500 | Li4Ag4O8H8 | 9.167 | 38 | −35908.89935 | 6.3030 8.2247 | −0.077 | 0.0012 |
| Our DFT code | r2scan+rvv10 | 500 | Li4Ag4O8H8 | 9.158 | 38 | −35908.89926 | 6.3191 8.2395 | −0.009 | 0.0010 |
| Our DFT code | r2scan+rvv10 | 500 | Li4Ag4O8H8 | 9.158 | 38 | −35908.89926 | 6.3212 8.2413 | 0.003 | 0.0006 |
| Our DFT code | r2scan+rvv10 | 500 | Li4Ag4O8H8 | 9.136 | 38 | −35908.69586 | 6.3527 8.2351 | −0.087 | 0.0019 |
| Our DFT code | r2scan+rvv10 | 500 | Li4Ag4O8H8 | 9.126 | 38 | −35908.69520 | 6.3721 8.2521 | −0.006 | 0.0011 |
| Our DFT code | r2scan+rvv10 | 500 | Li4Ag4O8H8 | 9.094 | 38 | −35908.43569 | 6.4171 8.2519 | −0.128 | 0.0069 |
| Our DFT code | r2scan+rvv10 | 500 | Li4Ag4O8H8 | 9.074 | 38 | −35908.43350 | 6.4519 8.2823 | 0.001 | 0.0059 |
| Our DFT code | r2scan+rvv10 | 500 | Li4Ag4O8H8 | 9.022 | 38 | −35908.12264 | 6.5159 8.3067 | −0.124 | 0.0120 |
| Our DFT code | r2scan+rvv10 | 500 | Li4Ag4O8H8 | 9.002 | 38 | −35908.12007 | 6.5484 8.3400 | 0.002 | 0.0052 |
| Our DFT code | r2scan+rvv10 | 500 | Li4Ag4O8H8 | 8.931 | 38 | −35907.79196 | 6.6204 8.4709 | 0.466 | 0.0078 |
| Our DFT code | r2scan+rvv10 | 500 | Li4Ag4O8H8 | 9.041 | 38 | −35907.83371 | 6.5251 8.3425 | 0.338 | 0.0041 |
| Our DFT code | r2scan+rvv10 | 500 | Li4Ag4O8H8 | 9.145 | 38 | −35908.59825 | 6.3988 8.2774 | 1.626 | 0.0024 |
| Our DFT code | r2scan+rvv10 | 500 | Li4Ag4O8H8 | 9.268 | 38 | −35908.61568 | 6.2517 8.0924 | 1.124 | 0.0055 |
| Our DFT code | r2scan+rvv10 | 500 | Li4Ag4O8H8 | 9.328 | 38 | −35908.62952 | 6.1768 8.0042 | 0.903 | 0.0096 |
| Our DFT code | r2scan+rvv10 | 500 | Li4Ag4O8H8 | 9.375 | 38 | −35908.64319 | 6.1078 7.9364 | 0.640 | 0.0048 |
| Our DFT code | r2scan+rvv10 | 500 | Li4Ag4O8H8 | 9.383 | 38 | −35908.66013 | 6.0803 7.9288 | 0.496 | 0.0027 |
| Our DFT code | r2scan+rvv10 | 500 | Li4Ag4O8H8 | 9.371 | 38 | −35908.67675 | 6.0533 7.9564 | 0.434 | 0.0036 |
| Our DFT code | r2scan+rvv10 | 500 | Li4Ag4O8H8 | 9.397 | 38 | −35908.67842 | 6.0052 7.9249 | 0.279 | 0.0114 |
| Our DFT code | r2scan+rvv10 | 500 | Li4Ag4O8H8 | 9.429 | 38 | −35908.68058 | 5.9488 7.8760 | 0.143 | 0.0057 |
| Our DFT code | r2scan+rvv10 | 500 | Li4Ag4O8H8 | 9.466 | 38 | −35908.68186 | 5.8849 7.8194 | −0.001 | 0.0080 |
| Our DFT code | r2scan+rvv10 | 500 | Li4Ag4O8H8 | 9.466 | 38 | −35908.68207 | 5.8831 7.8167 | −0.008 | 0.0050 |
| Our DFT code | r2scan+rvv10 | 500 | Li4Ag4O8H8 | 9.464 | 38 | −35908.68220 | 5.8873 7.8197 | 0.016 | 0.0062 |
| Our DFT code | r2scan+rvv10 | 500 | Li4Ag4O8H8 | 9.038 | 38 | −35908.28221 | 6.5040 8.3121 | 0.021 | 0.0042 |
| Our DFT code | r2scan+rvv10 | 500 | Li4Ag4O8H8 | 9.039 | 38 | −35908.28228 | 6.5017 8.3095 | 0.006 | 0.0036 |
| Our DFT code | r2scan+rvv10 | 500 | Li4Ag4O8H8 | 8.966 | 38 | −35907.95090 | 6.5813 8.3776 | −0.012 | 0.0070 |
| Our DFT code | r2scan+rvv10 | 500 | Li4Ag4O8H8 | 8.968 | 38 | −35907.95177 | 6.5772 8.3754 | −0.002 | 0.0026 |
| Our DFT code | r2scan+rvv10 | 500 | Li4Ag4O8H8 | 8.975 | 38 | −35907.95181 | 6.5675 8.3648 | −0.020 | 0.0070 |
| Our DFT code | r2scan+rvv10 | 500 | Li4Ag4O8H8 | 8.977 | 38 | −35907.95191 | 6.5650 8.3606 | −0.014 | 0.0068 |
| Our DFT code | r2scan+rvv10 | 500 | Li4Ag4O8H8 | 8.975 | 38 | −35907.95202 | 6.5684 8.3652 | −0.008 | 0.0077 |
| Our DFT code | r2scan+rvv10 | 500 | Li4Ag4O8H8 | 9.021 | 38 | −35908.20240 | 6.5267 8.3257 | 0.011 | 0.0035 |
